# Self-consistent phonons for Na3Sb: Na5SbO

Its self-consistent runs, the preliminary ones and those for corrections included. Energies and band edges depend on the cutoff and k-points, and different programs and functionals share no zero. A gap that is reported also takes in k-points off these meshes
| Program | Functional | Cutoff (eV) | Cell | Å³/atom | k-points | Energy (eV) | Band edges on its mesh (eV) | Pressure (GPa) | Largest force (eV/Å) |
| --- | --- | --- | --- | --- | --- | --- | --- | --- | --- |
| Our DFT code | r2scan+rvv10 | 500 | Na18Sb6 | 28.501 | 6 | −65783.76208 | 3.7097 4.7023 | 0.166 | 0.0089 |
| Our DFT code | r2scan+rvv10 | 500 | Na18Sb6 | 28.723 | 8 | −65783.77107 | 3.6574 4.6261 | 0.000 | 0.0038 |
| Our DFT code | r2scan+rvv10 | 500 | Na18Sb6 | 28.723 | 12 | −65783.77327 | 3.6571 4.6261 | 0.000 | 0.0037 |
| Our DFT code | r2scan+rvv10 | 500 | Na18Sb6 | 28.723 | 24 | −65783.77489 | 3.6434 4.9553 | 0.001 | 0.0037 |
| Our DFT code | r2scan+rvv10 | 500 | Na72Sb24 | 29.540 | 6 | −263130.73741 | 3.4837 4.6458 | −0.098 | 1.2760 |
| Our DFT code | r2scan+rvv10 | 500 | Na72Sb24 | 29.540 | 6 | −263131.10663 | 3.4970 4.6645 | −0.177 | 1.4605 |
| Our DFT code | r2scan+rvv10 | 500 | Na72Sb24 | 29.540 | 6 | −263130.85608 | 3.4955 4.6423 | −0.145 | 1.6955 |
| Our DFT code | r2scan+rvv10 | 500 | Na72Sb24 | 29.540 | 6 | −263131.09785 | 3.5231 4.6379 | −0.128 | 0.9938 |
| Our DFT code | r2scan+rvv10 | 500 | Na72Sb24 | 29.540 | 6 | −263131.80433 | 3.4849 4.6681 | −0.291 | 0.9909 |
| Our DFT code | r2scan+rvv10 | 500 | Na72Sb24 | 29.540 | 6 | −263130.97190 | 3.4764 4.6483 | −0.189 | 0.9888 |
| Our DFT code | r2scan+rvv10 | 500 | Na72Sb24 | 29.540 | 6 | −263130.91545 | 3.5132 4.6564 | −0.162 | 1.1044 |
| Our DFT code | r2scan+rvv10 | 500 | Na72Sb24 | 29.540 | 6 | −263130.98808 | 3.5116 4.6588 | −0.185 | 1.6066 |
| Our DFT code | r2scan+rvv10 | 500 | Na72Sb24 | 29.540 | 6 | −263130.67364 | 3.5032 4.6566 | −0.131 | 1.0533 |
| Our DFT code | r2scan+rvv10 | 500 | Na72Sb24 | 29.540 | 6 | −263130.52243 | 3.5301 4.6295 | −0.098 | 1.6294 |
| Our DFT code | r2scan+rvv10 | 500 | Na72Sb24 | 29.540 | 6 | −263130.60988 | 3.5175 4.6459 | −0.162 | 0.9874 |
| Our DFT code | r2scan+rvv10 | 500 | Na72Sb24 | 29.540 | 6 | −263131.25099 | 3.5238 4.6492 | −0.195 | 1.1334 |
| Our DFT code | r2scan+rvv10 | 500 | Na72Sb24 | 29.540 | 6 | −263130.87530 | 3.4991 4.6509 | −0.192 | 1.0492 |
| Our DFT code | r2scan+rvv10 | 500 | Na72Sb24 | 29.540 | 6 | −263131.44116 | 3.4989 4.6412 | −0.210 | 1.2942 |
